# Carrier masses: BeXe5Cl12, polymorph S17

The nominal charges in BeXe5Cl12 are Be +2, Xe +2 and Cl -1.

Band edges (VASP, r²SCAN without spin–orbit coupling; interpolated by BoltzTraP2)
| State | Share that it stands for at 300 K | k-points | Valence top (eV) | Conduction bottom (eV) | Gap (eV) | Fit's miss at held-out points (meV) |
| --- | --- | --- | --- | --- | --- | --- |
| S17 | 1.00 | 68 | −1.534 | 1.328 | 2.863 | 1.3 |

Effective masses at 300 K and a net doping of 10¹⁷ per cm³, in mₑ (BoltzTraP2; the conductivity mass is the harmonic mean of three perpendicular axes; k and [u v w], a lattice direction within 8°, refer to the cell that was run, which may be oblique and unlike the conventional one, and directions in round brackets are Cartesian in its frame; ± is the largest change with a tenth of the k-points left out)
| State | Carriers | Edge's character in the run that relaxed the cell | Edge at k | Valleys there, with spin | Band's width (eV) | Conductivity mass | Lightest | Heaviest | Density-of-states mass |
| --- | --- | --- | --- | --- | --- | --- | --- | --- | --- |
| S17 | holes | Cl p 86%, Xe p 14% | (0.5, 0.5, 0) | 2 | 0.10 | 12.1 ± 0.2 | 4.1 along [1 0 0] | over 30 along (0.00, −0.03, 1.00) | 5.9 |
| S17 | electrons | Cl p 85% | (0, 0, 0) | 2 | 0.03 | over 30 | 16 along [1 0 0] | over 30 along (0.00, 0.01, 1.00) | flat |

The undoped crystal, with the gap for atoms at rest widened by 3.53 eV, as the dielectric-dependent hybrid of r²SCAN widens it
| State | T (K) | Gap (eV) | N_c (per cm³) | N_v (per cm³) | Carriers of each kind (per cm³) |
| --- | --- | --- | --- | --- | --- |
| S17 | 300 | 6.39 | 1.3×10²¹ | 3.6×10²⁰ | 1.4×10⁻³³ |
| S17 | 600 | 6.39 | 2.1×10²¹ | 9.1×10²⁰ | 2.0×10⁻⁶ |
| S17 | 900 | 6.39 | 2.9×10²¹ | 1.6×10²¹ | 2800 |

No mobility from the Boltzmann equation
For holes: The holes' conductivity mass is over 3 electron masses, so they would go only about an atomic spacing between collisions, and band transport doesn't describe them.
For electrons: The electrons' conductivity mass is over 3 electron masses, so they would go only about an atomic spacing between collisions, and band transport doesn't describe them.

Wall time and hardware
VASP, r²SCAN, the density and the bands at 68 k-points, with their fit; 36 atoms; 3186 s on 16 CPUs (AMD EPYC)
BoltzTraP2, four fits of the bands with their transport sums; 36 atoms; 26 s on 4 CPUs (Intel Xeon)
BoltzTraP2, one fit with the sums for the Hall factor; 36 atoms; 11 s on 16 CPUs (Intel Xeon @ 2.80GHz)
